# Powder patterns and thermal motion: SiMo3H22, polymorph S104

DFT here is VASP in r²SCAN+rVV10.

The nominal charges in SiMo3H22 are Si +4, Mo +6 and H -1.

Conventional cell of polymorph S104 in DFT, without thermal expansion
| Space group | a (Å) | b | c | α (°) | β | γ |
| --- | --- | --- | --- | --- | --- | --- |
| P1 | 4.913 | 4.914 | 27.526 | 87.1 | 87.3 | 61.4 |

Its highest X-ray peaks from 2θ = 3.1° to 70°, simulated for a wavelength of 1.5406 Å and lines 0.12° wide, each given by the reflection that adds the most at its top, and how far the learned potential's own cell would shift that
| h k l | d (Å) | 2θ (°) | Peak's height (highest = 100) | Shift in 2θ (°) |
| --- | --- | --- | --- | --- |
| 0 0 1 | 27.481 | 3.21 | 100 | −0.14 |
| 0 0 2 | 13.741 | 6.43 | 15 | −0.27 |
| 0 0 3 | 9.160 | 9.65 | 3 | −0.41 |
| −1 1 1 | 2.500 | 35.89 | 1 | −0.05 |
| 2 1 −2 | 2.395 | 37.52 | 1 | 0.16 |
| 2 1 4 | 2.346 | 38.34 | 1 | 0.05 |

Limits and warnings
Texture, absorption, anomalous scattering and diffuse scattering are left out.
No thermal factors or expansion could be calculated for S104, since too many of its interpolated phonons in the learned potential are imaginary.
Ordinary hydrogen gives neutrons a large incoherent background, and the deuteride's strengths would differ.
